# A search for the full decomposition for F2-1: Cs8Sr2Mn2HgPb3Br24

Its self-consistent runs, the preliminary ones and those for corrections included. Energies and band edges depend on the cutoff and k-points, and different programs and functionals share no zero
| Program | Functional | Cutoff (eV) | Cell | Å³/atom | k-points | Energy (eV) | Pressure (GPa) | Largest force (eV/Å) |
| --- | --- | --- | --- | --- | --- | --- | --- | --- |
| VASP | r2scan+rvv10 (spin) | 500 | Cs14Hg6Br26 | 41.017 | 2 | −1067.75777 |  | 0.0660 |
| VASP | r2scan+rvv10 | 600 | Cs14Hg6Br26 | 38.597 | 2 | −1068.10421 | 0.024 | 0.0049 |
| VASP | r2scan+rvv10 | 600 | Cs14Hg6Br26 | 38.597 | 6 | −1068.10812 | 0.038 | 0.0046 |
| VASP | r2scan+rvv10 (spin) | 500 | Cs6Hg6Br18 | 38.167 | 4 | −720.22051 |  | 0.0595 |
| VASP | r2scan+rvv10 | 600 | Cs6Hg6Br18 | 36.256 | 3 | −720.37319 | 0.025 | 0.0071 |
| VASP | r2scan+rvv10 | 600 | Cs6Hg6Br18 | 36.256 | 9 | −720.43742 | −0.017 | 0.0171 |
| VASP | r2scan+rvv10 (spin) | 500 | Cs2Mn2Br6 | 33.256 | 6 | −179.16561 |  | 0.0202 |
| VASP | r2scan+rvv10 (spin) | 600 | Cs2Mn2Br6 | 32.061 | 4 | −179.17616 | 0.027 | 0.0009 |
| VASP | r2scan+rvv10 (spin) | 500 | Cs2Mn2Br6 | 32.061 | 6 | −179.26619 |  | 0.0137 |
| VASP | r2scan+rvv10 (spin) | 500 | Cs2Mn2Br6 | 32.061 | 6 | −179.19415 |  | 0.0083 |
| VASP | r2scan+rvv10 (spin) | 500 | Cs4Mn4Br12 | 32.061 | 12 | −358.47068 |  | 0.1271 |
| VASP | r2scan+rvv10 (spin) | 500 | Cs2Mn2Br6 | 32.061 | 12 | −179.19605 |  | 0.0068 |
| VASP | r2scan+rvv10 (spin) | 600 | Cs2Mn2Br6 | 32.061 | 12 | −179.28892 | −0.206 | 0.0090 |
| VASP | r2scan+rvv10 (spin) | 500 | Cs4Pb4Br12 | 38.512 | 5 | −513.87940 |  | 0.0308 |
| VASP | r2scan+rvv10 | 600 | Cs4Pb4Br12 | 36.936 | 4 | −513.97778 | 0.017 | 0.0114 |
| VASP | r2scan+rvv10 | 600 | Cs4Pb4Br12 | 36.936 | 14 | −513.96605 | 0.038 | 0.0125 |
| VASP | r2scan+rvv10 (spin) | 500 | Sr8Cs4Br20 | 34.530 | 5 | −598.33726 |  | 0.0322 |
| VASP | r2scan+rvv10 | 600 | Sr8Cs4Br20 | 33.548 | 3 | −598.40547 | 0.010 | 0.0053 |
| VASP | r2scan+rvv10 | 600 | Sr8Cs4Br20 | 33.548 | 10 | −598.41346 | 0.011 | 0.0057 |
| VASP | r2scan+rvv10 (spin) | 500 | Cs16Pb16 | 50.435 | 3 | −1321.67376 |  | 0.0793 |
| VASP | r2scan+rvv10 | 600 | Cs16Pb16 | 46.851 | 3 | −1321.99674 | 0.027 | 0.0106 |
| VASP | r2scan+rvv10 | 600 | Cs16Pb16 | 46.851 | 5 | −1322.11405 | 0.002 | 0.0163 |
| VASP | r2scan+rvv10 (spin) | 500 | Sr2Hg1Pb1 | 33.282 | 8 | −146.24521 |  | 0.0000 |
| VASP | r2scan+rvv10 | 600 | Sr2Hg1Pb1 | 32.621 | 8 | −146.26113 | −0.039 | 0.0000 |
| VASP | r2scan+rvv10 | 600 | Sr2Hg1Pb1 | 32.621 | 16 | −146.27651 | −0.131 | 0.0000 |
| VASP | r2scan+rvv10 | 600 | Sr2Hg1Pb1 | 32.621 | 16 | −146.27651 | −0.132 | 0.0000 |
